# A search for the voltage window for F3-1: MnVFeCl8

Its self-consistent runs, the preliminary ones and those for corrections included. Energies and band edges depend on the program, functional, cutoff and k-points
| Program | Functional | Cutoff (eV) | Cell | Å³/atom | k-points | Energy (eV) | Pressure (GPa) | Largest force (eV/Å) |
| --- | --- | --- | --- | --- | --- | --- | --- | --- |
| VASP | r2scan+rvv10 (spin) | 500 | Fe2Cl6 | 23.639 | 5 | −72.81501 |  | 1.9935 |
| VASP | r2scan+rvv10 (spin) | 600 | Fe2Cl6 | 23.053 | 5 | −74.01605 | −0.038 | 0.0074 |
| VASP | r2scan+rvv10 (spin) | 600 | Fe2Cl6 | 22.939 | 6 | −74.01601 | −0.054 | 0.0102 |
| VASP | r2scan+rvv10 | 500 | Fe2Cl6 | 22.939 | 5 | −70.11770 |  | 1.3716 |
| VASP | r2scan+rvv10 (spin) | 500 | Fe2Cl6 | 22.939 | 5 | −73.87431 |  | 0.0053 |
| VASP | r2scan+rvv10 (spin) | 500 | Fe2Cl6 | 22.939 | 5 | −73.87351 |  | 0.0837 |
| VASP | r2scan+rvv10 (spin) | 500 | Fe4Cl12 | 22.939 | 4 | −147.77369 |  | 0.0050 |
| VASP | r2scan+rvv10 (spin) | 500 | Fe2Cl6 | 22.939 | 8 | −73.87409 |  | 0.0057 |
| VASP | r2scan+rvv10 (spin) | 500 | Fe4Cl12 | 22.939 | 4 | −147.74417 |  | 0.0846 |
| VASP | r2scan+rvv10 (spin) | 600 | Fe2Cl6 | 22.939 | 19 | −74.01646 | −0.262 | 0.0858 |
| VASP | r2scan+rvv10 (spin) | 600 | Fe4Cl12 | 22.939 | 10 | −148.05863 | −0.059 | 0.0073 |
| VASP | r2scan+rvv10 (spin) | 500 | Fe2Cl6 | 23.639 | 15 | −72.81536 |  | 1.9939 |
| VASP | r2scan+rvv10 (spin) | 500 | Fe2Cl6 | 23.639 | 15 | −72.89613 |  | 1.8177 |
| VASP | r2scan+rvv10 (spin) | 500 | Fe4Cl12 | 23.639 | 9 | −145.63544 |  | 1.9978 |
| VASP | r2scan+rvv10 (spin) | 500 | Fe2Cl6 | 23.639 | 18 | −72.81483 |  | 1.9933 |
| VASP | r2scan+rvv10 (spin) | 600 | Fe4Cl12 | 22.828 | 4 | −148.06061 | 0.024 | 0.0078 |
| VASP | r2scan+rvv10 (spin) | 600 | Fe4Cl12 | 22.706 | 4 | −148.05944 | 0.000 | 0.0036 |
| VASP | r2scan+rvv10 (spin) | 500 | Mn1Cl2 | 24.195 | 10 | −32.47869 |  | 0.0380 |
| VASP | r2scan+rvv10 (spin) | 600 | Mn1Cl2 | 22.569 | 8 | −32.50898 | 0.082 | 0.0157 |
| VASP | r2scan+rvv10 (spin) | 600 | Mn1Cl2 | 22.553 | 8 | −32.50903 | 0.002 | 0.0006 |
| VASP | r2scan+rvv10 (spin) | 500 | Mn2Cl4 | 22.553 | 13 | −64.99451 |  | 0.0136 |
| VASP | r2scan+rvv10 (spin) | 500 | Mn1Cl2 | 22.553 | 10 | −32.49599 |  | 0.0049 |
| VASP | r2scan+rvv10 (spin) | 500 | Mn2Cl4 | 22.553 | 8 | −64.99296 |  | 0.0046 |
| VASP | r2scan+rvv10 (spin) | 500 | Mn1Cl2 | 22.553 | 16 | −32.49585 |  | 0.0043 |
| VASP | r2scan+rvv10 (spin) | 500 | Mn2Cl4 | 22.553 | 21 | −64.99562 |  | 0.0139 |
| VASP | r2scan+rvv10 (spin) | 500 | Mn1Cl2 | 22.553 | 20 | −32.49615 |  | 0.0044 |
| VASP | r2scan+rvv10 (spin) | 500 | Mn4Cl8 | 22.553 | 13 | −129.99299 |  | 0.0293 |
| VASP | r2scan+rvv10 (spin) | 600 | Mn1Cl2 | 22.553 | 40 | −32.50900 | 0.149 | 0.0008 |
| VASP | r2scan+rvv10 (spin) | 500 | V2Cl6 | 25.586 | 10 | −79.27034 |  | 0.1857 |
| VASP | r2scan+rvv10 (spin) | 600 | V2Cl6 | 22.482 | 10 | −79.49332 | 0.004 | 0.0061 |
| VASP | r2scan+rvv10 (spin) | 600 | V2Cl6 | 22.504 | 10 | −79.49309 | −0.001 | 0.0041 |
| VASP | r2scan+rvv10 (spin) | 600 | V2Cl6 | 22.504 | 64 | −79.49449 | 0.080 | 0.0032 |
| VASP | r2scan+rvv10 | 500 | V2Cl6 | 22.504 | 22 | −76.93563 |  | 0.1501 |
| VASP | r2scan+rvv10 (spin) | 500 | V2Cl6 | 22.504 | 22 | −79.44857 |  | 0.0051 |
| VASP | r2scan+rvv10 (spin) | 500 | V2Cl6 | 22.504 | 22 | −79.39976 |  | 0.1959 |
| VASP | r2scan+rvv10 (spin) | 500 | V4Cl12 | 22.504 | 14 | −158.87704 |  | 0.0313 |
| VASP | r2scan+rvv10 (spin) | 500 | V2Cl6 | 22.504 | 24 | −79.44858 |  | 0.0041 |
| VASP | r2scan+rvv10 (spin) | 500 | V4Cl12 | 22.504 | 14 | −158.84172 |  | 0.0554 |
| VASP | r2scan+rvv10 (spin) | 500 | V4Cl12 | 22.504 | 12 | −158.89643 |  | 0.0048 |
| VASP | r2scan+rvv10 (spin) | 500 | V4Cl12 | 22.504 | 16 | −158.87524 |  | 0.0350 |
| VASP | r2scan+rvv10 (spin) | 600 | V2Cl6 | 22.504 | 39 | −79.49437 | 0.079 | 0.0037 |
| VASP | r2scan+rvv10 (spin) | 500 | Fe6Cl18 | 25.217 | 3 | −221.18071 |  | 0.1863 |
| VASP | r2scan+rvv10 (spin) | 600 | Fe6Cl18 | 23.077 | 3 | −222.03299 | −0.077 | 0.0079 |
| VASP | r2scan+rvv10 (spin) | 600 | Fe6Cl18 | 22.957 | 3 | −222.03415 | −0.021 | 0.0095 |
| VASP | r2scan+rvv10 | 500 | Fe6Cl18 | 22.957 | 3 | −210.38600 |  | 1.3853 |
| VASP | r2scan+rvv10 (spin) | 500 | Fe6Cl18 | 22.957 | 3 | −221.60553 |  | 0.0132 |
| VASP | r2scan+rvv10 (spin) | 500 | Fe6Cl18 | 22.957 | 3 | −221.59610 |  | 0.0898 |
| VASP | r2scan+rvv10 (spin) | 500 | Fe6Cl18 | 22.957 | 4 | −221.62916 |  | 0.0142 |
| VASP | r2scan+rvv10 (spin) | 600 | Fe6Cl18 | 22.957 | 17 | −222.06373 | 0.003 | 0.0123 |
| VASP | r2scan+rvv10 (spin) | 500 | Fe6Cl18 | 25.217 | 9 | −221.18269 |  | 0.1881 |
| VASP | r2scan+rvv10 (spin) | 500 | Fe6Cl18 | 25.217 | 9 | −221.09900 |  | 0.2598 |
| VASP | r2scan+rvv10 (spin) | 500 | Fe6Cl18 | 25.217 | 17 | −221.18735 |  | 0.1936 |
| VASP | r2scan+rvv10 (spin) | 500 | Mn3V1Cl8 | 25.228 | 7 | −129.81503 |  | 0.0451 |
| VASP | r2scan+rvv10 (spin) | 600 | Mn3V1Cl8 | 22.423 | 7 | −130.03988 | −0.002 | 0.0121 |
| VASP | r2scan+rvv10 (spin) | 600 | Mn3V1Cl8 | 22.337 | 7 | −130.04489 | 0.006 | 0.0041 |
| VASP | r2scan+rvv10 (spin) | 500 | Mn3V1Cl8 | 22.337 | 7 | −130.05174 |  | 0.0410 |
| VASP | r2scan+rvv10 (spin) | 500 | Mn3V1Cl8 | 22.337 | 7 | −129.98259 |  | 0.0047 |
| VASP | r2scan+rvv10 (spin) | 500 | Mn3V1Cl8 | 22.337 | 10 | −130.01030 |  | 0.0221 |
| VASP | r2scan+rvv10 (spin) | 500 | Mn6V2Cl16 | 22.337 | 6 | −259.98140 |  | 0.0106 |
| VASP | r2scan+rvv10 (spin) | 500 | Mn3V1Cl8 | 22.337 | 12 | −129.98291 |  | 0.0053 |
| VASP | r2scan+rvv10 (spin) | 500 | Mn6V2Cl16 | 22.337 | 6 | −260.11676 |  | 0.0396 |
| VASP | r2scan+rvv10 (spin) | 600 | Mn3V1Cl8 | 22.115 | 7 | −130.12163 | 0.035 | 0.0145 |
| VASP | r2scan+rvv10 (spin) | 600 | Mn6V2Cl16 | 22.119 | 4 | −260.24784 | 0.023 | 0.0126 |
| VASP | r2scan+rvv10 (spin) | 500 | Mn3V1Cl8 | 25.228 | 17 | −129.81549 |  | 0.0464 |
| VASP | r2scan+rvv10 (spin) | 500 | Mn3V1Cl8 | 25.228 | 17 | −129.85047 |  | 0.0459 |
| VASP | r2scan+rvv10 (spin) | 500 | Mn3V1Cl8 | 25.228 | 17 | −129.86613 |  | 0.0595 |
| VASP | r2scan+rvv10 (spin) | 500 | Mn3V1Cl8 | 25.228 | 17 | −129.83308 |  | 0.0435 |
| VASP | r2scan+rvv10 (spin) | 500 | V1Cl6Mn1 | 27.952 | 14 | −78.43890 |  | 0.1915 |
| VASP | r2scan+rvv10 (spin) | 600 | V1Cl6Mn1 | 22.985 | 14 | −78.69381 | 0.025 | 0.0109 |
| VASP | r2scan+rvv10 (spin) | 600 | V1Cl6Mn1 | 22.985 | 14 | −78.69352 | 0.002 | 0.0043 |
| VASP | r2scan+rvv10 (spin) | 600 | V1Cl6Mn1 | 22.985 | 100 | −78.69376 | 0.107 | 0.0047 |
| VASP | r2scan+rvv10 (spin) | 500 | V1Cl6Mn1 | 22.985 | 31 | −78.55842 |  | 0.3965 |
| VASP | r2scan+rvv10 (spin) | 500 | V1Cl6Mn1 | 22.985 | 31 | −78.65576 |  | 0.0070 |
| VASP | r2scan+rvv10 (spin) | 500 | V2Cl12Mn2 | 22.985 | 16 | −157.30830 |  | 0.0333 |
| VASP | r2scan+rvv10 (spin) | 500 | V1Cl6Mn1 | 22.985 | 31 | −78.65570 |  | 0.0072 |
| VASP | r2scan+rvv10 (spin) | 500 | V2Cl12Mn2 | 22.985 | 16 | −157.23431 |  | 0.2678 |
| VASP | r2scan+rvv10 (spin) | 500 | V1Cl6Mn1 | 22.985 | 31 | −78.65576 |  | 0.0068 |
| VASP | r2scan+rvv10 (spin) | 500 | V2Cl12Mn2 | 22.985 | 20 | −157.30061 |  | 0.0208 |
| VASP | r2scan+rvv10 (spin) | 500 | V1Cl6Mn1 | 22.985 | 36 | −78.65564 |  | 0.0071 |
| VASP | r2scan+rvv10 (spin) | 500 | V2Cl12Mn2 | 22.985 | 20 | −157.30206 |  | 0.0336 |
| VASP | r2scan+rvv10 (spin) | 500 | V2Cl12Mn2 | 22.985 | 20 | −157.21816 |  | 0.2893 |
| VASP | r2scan+rvv10 (spin) | 600 | V1Cl6Mn1 | 22.990 | 14 | −78.62723 | −0.071 | 0.0308 |
| VASP | r2scan+rvv10 (spin) | 600 | V1Cl6Mn1 | 22.985 | 63 | −78.69373 | 0.106 | 0.0047 |
| VASP | r2scan+rvv10 (spin) | 600 | V1Cl6Mn1 | 22.990 | 63 | −78.62768 | 0.034 | 0.0311 |
| VASP | r2scan+rvv10 (spin) | 500 | V1Cl6Mn1 | 27.952 | 38 | −78.43879 |  | 0.1913 |
| VASP | r2scan+rvv10 (spin) | 500 | V1Cl6Mn1 | 27.952 | 38 | −78.34471 |  | 0.3670 |
| VASP | r2scan+rvv10 (spin) | 500 | V2Cl12Mn2 | 27.952 | 22 | −156.87803 |  | 0.1927 |
| VASP | r2scan+rvv10 (spin) | 500 | V1Cl6Mn1 | 27.952 | 42 | −78.43894 |  | 0.1913 |
| VASP | r2scan+rvv10 (spin) | 500 | Mn2Cl6 | 25.170 | 5 | −77.27524 |  | 0.0605 |
| VASP | r2scan+rvv10 (spin) | 600 | Mn2Cl6 | 22.748 | 10 | −77.42331 | 0.033 | 0.0037 |
| VASP | r2scan+rvv10 (spin) | 600 | Mn2Cl6 | 22.687 | 10 | −77.42309 | −0.004 | 0.0010 |
| VASP | r2scan+rvv10 (spin) | 500 | Mn2Cl6 | 22.687 | 18 | −77.23897 |  | 0.0415 |
| VASP | r2scan+rvv10 (spin) | 500 | Mn2Cl6 | 22.687 | 18 | −77.38580 |  | 0.0040 |
| VASP | r2scan+rvv10 (spin) | 500 | Mn4Cl12 | 22.687 | 9 | −154.68195 |  | 0.0520 |
| VASP | r2scan+rvv10 (spin) | 500 | Mn4Cl12 | 22.687 | 9 | −154.55050 |  | 0.0691 |
| VASP | r2scan+rvv10 (spin) | 500 | Mn4Cl12 | 22.687 | 34 | −154.65778 |  | 0.2711 |
| VASP | r2scan+rvv10 (spin) | 500 | Mn2Cl6 | 22.687 | 24 | −77.38571 |  | 0.0053 |
| VASP | r2scan+rvv10 (spin) | 500 | Mn4Cl12 | 22.687 | 28 | −154.68908 |  | 0.2329 |
| VASP | r2scan+rvv10 (spin) | 500 | Mn2Cl6 | 22.687 | 20 | −77.38666 |  | 0.0053 |
| VASP | r2scan+rvv10 (spin) | 500 | Mn2Cl6 | 22.683 | 36 | −77.38092 |  | 0.1359 |
| VASP | r2scan+rvv10 (spin) | 500 | Mn2Cl6 | 22.687 | 14 | −77.38573 |  | 0.0087 |
| VASP | r2scan+rvv10 (spin) | 500 | Mn2Cl6 | 22.683 | 36 | −77.38312 |  | 0.1658 |
| VASP | r2scan+rvv10 (spin) | 500 | Mn2Cl6 | 22.683 | 36 | −77.29580 |  | 0.7417 |
| VASP | r2scan+rvv10 (spin) | 500 | Mn2Cl6 | 22.683 | 36 | −77.30451 |  | 0.7702 |
| VASP | r2scan+rvv10 (spin) | 600 | Mn2Cl6 | 22.840 | 26 | −77.76916 | 0.025 | 0.0120 |
| VASP | r2scan+rvv10 (spin) | 500 | Mn2Cl6 | 25.170 | 15 | −77.27675 |  | 0.0590 |
| VASP | r2scan+rvv10 (spin) | 500 | Mn2Cl6 | 25.170 | 15 | −77.14027 |  | 0.0755 |
| VASP | r2scan+rvv10 (spin) | 500 | Mn4Cl12 | 25.170 | 9 | −154.52790 |  | 0.0574 |
| VASP | r2scan+rvv10 (spin) | 500 | Mn2Cl6 | 25.170 | 18 | −77.27559 |  | 0.0595 |
| VASP | r2scan+rvv10 (spin) | 500 | Mn2Cl6 | 22.840 | 26 | −77.67620 |  | 0.0670 |
| VASP | r2scan+rvv10 (spin) | 500 | Mn2Cl6 | 22.840 | 26 | −77.73881 |  | 0.0139 |
| VASP | r2scan+rvv10 (spin) | 500 | Mn4Cl12 | 22.840 | 13 | −155.39897 |  | 0.0690 |
| VASP | r2scan+rvv10 (spin) | 500 | Mn1Fe2Cl8 | 31.571 | 8 | −105.63683 |  | 0.0737 |
| VASP | r2scan+rvv10 (spin) | 600 | Mn1Fe2Cl8 | 25.958 | 5 | −106.05357 | 0.040 | 0.0085 |
| VASP | r2scan+rvv10 (spin) | 600 | Mn1Fe2Cl8 | 25.608 | 8 | −106.06134 | −0.015 | 0.0044 |
| VASP | r2scan+rvv10 (spin) | 500 | Mn1Fe2Cl8 | 25.608 | 8 | −106.12119 |  | 0.2194 |
| VASP | r2scan+rvv10 (spin) | 500 | Mn1Fe2Cl8 | 25.608 | 8 | −105.90133 |  | 0.0160 |
| VASP | r2scan+rvv10 (spin) | 500 | Mn1Fe2Cl8 | 25.608 | 8 | −106.03639 |  | 0.3490 |
| VASP | r2scan+rvv10 (spin) | 500 | Mn2Fe4Cl16 | 25.608 | 4 | −212.05610 |  | 0.1766 |
| VASP | r2scan+rvv10 (spin) | 500 | Mn2Fe4Cl16 | 25.608 | 6 | −212.28363 |  | 0.2206 |
| VASP | r2scan+rvv10 (spin) | 500 | Mn1Fe2Cl8 | 25.608 | 9 | −105.90224 |  | 0.0162 |
| VASP | r2scan+rvv10 (spin) | 500 | Mn2Fe4Cl16 | 25.608 | 10 | −212.26252 |  | 0.2210 |
| VASP | r2scan+rvv10 (spin) | 500 | Mn1Fe2Cl8 | 25.608 | 13 | −105.90204 |  | 0.0162 |
| VASP | r2scan+rvv10 (spin) | 500 | Mn2Fe4Cl16 | 25.608 | 4 | −212.03402 |  | 0.1732 |
| VASP | r2scan+rvv10 (spin) | 600 | Mn2Fe4Cl16 | 25.016 | 5 | −212.67282 | −0.003 | 0.0107 |
| VASP | r2scan+rvv10 (spin) | 500 | Mn1Fe2Cl8 | 31.571 | 17 | −105.63605 |  | 0.0738 |
| VASP | r2scan+rvv10 (spin) | 500 | Mn1Fe2Cl8 | 31.571 | 17 | −105.82440 |  | 0.1913 |
| VASP | r2scan+rvv10 (spin) | 500 | Mn2Fe4Cl16 | 31.571 | 9 | −211.51089 |  | 0.1224 |
| VASP | r2scan+rvv10 (spin) | 500 | Mn1Fe2Cl8 | 31.571 | 18 | −105.63615 |  | 0.0737 |
| VASP | r2scan+rvv10 (spin) | 500 | Mn2V1Cl6 | 25.112 | 9 | −97.36431 |  | 0.0296 |
| VASP | r2scan+rvv10 (spin) | 600 | Mn2V1Cl6 | 22.340 | 6 | −97.53576 | −0.079 | 0.0124 |
| VASP | r2scan+rvv10 (spin) | 600 | Mn2V1Cl6 | 22.258 | 9 | −97.53794 | 0.012 | 0.0024 |
| VASP | r2scan+rvv10 (spin) | 500 | Mn2V1Cl6 | 22.258 | 9 | −97.54053 |  | 0.1163 |
| VASP | r2scan+rvv10 (spin) | 500 | Mn2V1Cl6 | 22.258 | 9 | −97.48996 |  | 0.0065 |
| VASP | r2scan+rvv10 (spin) | 500 | Mn2V1Cl6 | 22.258 | 9 | −97.51937 |  | 0.1428 |
| VASP | r2scan+rvv10 (spin) | 500 | Mn4V2Cl12 | 22.258 | 10 | −195.06799 |  | 0.0753 |
| VASP | r2scan+rvv10 (spin) | 500 | Mn2V1Cl6 | 22.258 | 13 | −97.49003 |  | 0.0065 |
| VASP | r2scan+rvv10 (spin) | 500 | Mn4V2Cl12 | 22.258 | 6 | −195.08547 |  | 0.0729 |
| VASP | r2scan+rvv10 (spin) | 500 | Mn2V1Cl6 | 22.258 | 11 | −97.48994 |  | 0.0063 |
| VASP | r2scan+rvv10 (spin) | 500 | Mn4V2Cl12 | 22.258 | 6 | −195.08341 |  | 0.0708 |
| VASP | r2scan+rvv10 (spin) | 500 | Mn2V1Cl6 | 22.258 | 9 | −97.48975 |  | 0.0062 |
| VASP | r2scan+rvv10 (spin) | 600 | Mn2V1Cl6 | 22.258 | 36 | −97.58912 | −0.144 | 0.1119 |
| VASP | r2scan+rvv10 (spin) | 500 | Mn2V1Cl6 | 25.112 | 28 | −97.36429 |  | 0.0300 |
| VASP | r2scan+rvv10 (spin) | 500 | Mn2V1Cl6 | 25.112 | 28 | −97.40177 |  | 0.1157 |
| VASP | r2scan+rvv10 (spin) | 500 | Mn2V1Cl6 | 25.112 | 28 | −97.38515 |  | 0.1185 |
| VASP | r2scan+rvv10 (spin) | 500 | Li1Fe3Cl8 | 24.753 | 9 | −111.18978 |  | 0.0749 |
| VASP | r2scan+rvv10 (spin) | 600 | Li1Fe3Cl8 | 20.889 | 10 | −111.64633 | 0.102 | 0.0267 |
| VASP | r2scan+rvv10 (spin) | 600 | Li1Fe3Cl8 | 20.786 | 10 | −111.64666 | 0.009 | 0.0073 |
| VASP | r2scan+rvv10 | 500 | Li1Fe3Cl8 | 20.786 | 21 | −106.46226 |  | 1.4667 |
| VASP | r2scan+rvv10 (spin) | 500 | Li1Fe3Cl8 | 20.786 | 21 | −111.44240 |  | 0.0177 |
| VASP | r2scan+rvv10 (spin) | 500 | Li1Fe3Cl8 | 20.786 | 31 | −111.37950 |  | 0.1064 |
| VASP | r2scan+rvv10 (spin) | 500 | Li2Fe6Cl16 | 20.786 | 12 | −222.89728 |  | 0.0179 |
| VASP | r2scan+rvv10 (spin) | 600 | Li2Fe6Cl16 | 20.752 | 8 | −223.30896 | 0.066 | 0.0148 |
| VASP | r2scan+rvv10 (spin) | 600 | Li1Fe3Cl8 | 20.786 | 57 | −111.64982 | 0.192 | 0.0093 |
| VASP | r2scan+rvv10 (spin) | 600 | Li2Fe6Cl16 | 20.752 | 32 | −223.31335 | 0.191 | 0.0168 |
| VASP | r2scan+rvv10 (spin) | 500 | Li1Fe3Cl8 | 24.753 | 17 | −111.18524 |  | 0.0763 |
| VASP | r2scan+rvv10 (spin) | 500 | Li1Fe3Cl8 | 24.753 | 17 | −111.12337 |  | 0.1241 |
| VASP | r2scan+rvv10 (spin) | 500 | Li1Fe3Cl8 | 24.753 | 26 | −111.12808 |  | 0.1488 |
| VASP | r2scan+rvv10 (spin) | 500 | Li4Mn2Cl8 | 20.534 | 6 | −121.10036 |  | 0.0336 |
| VASP | r2scan+rvv10 (spin) | 600 | Li4Mn2Cl8 | 20.023 | 6 | −121.16934 | 0.046 | 0.0068 |
| VASP | r2scan+rvv10 (spin) | 500 | Li4Mn2Cl8 | 20.023 | 6 | −121.12299 |  | 0.0292 |
| VASP | r2scan+rvv10 (spin) | 500 | Li4Mn2Cl8 | 20.023 | 6 | −121.11966 |  | 0.0309 |
| VASP | r2scan+rvv10 (spin) | 500 | Li8Mn4Cl16 | 20.023 | 5 | −242.24876 |  | 0.0208 |
| VASP | r2scan+rvv10 (spin) | 600 | Li4Mn2Cl8 | 20.023 | 17 | −121.17316 | 0.086 | 0.0163 |
| VASP | r2scan+rvv10 (spin) | 500 | Cl8Fe3 | 28.870 | 8 | −103.61249 |  | 0.1436 |
| VASP | r2scan+rvv10 (spin) | 600 | Cl8Fe3 | 24.703 | 8 | −104.00658 | −0.029 | 0.0090 |
| VASP | r2scan+rvv10 (spin) | 600 | Cl8Fe3 | 24.602 | 9 | −104.00720 | 0.004 | 0.0033 |
| VASP | r2scan+rvv10 (spin) | 600 | Cl8Fe3 | 24.602 | 34 | −104.00668 | 0.130 | 0.0028 |
| VASP | r2scan+rvv10 | 500 | Cl8Fe3 | 24.602 | 12 | −96.32349 |  | 1.5105 |
| VASP | r2scan+rvv10 (spin) | 500 | Cl8Fe3 | 24.602 | 12 | −103.79492 |  | 0.0206 |
| VASP | r2scan+rvv10 (spin) | 500 | Cl8Fe3 | 24.602 | 12 | −103.63121 |  | 0.2189 |
| VASP | r2scan+rvv10 (spin) | 500 | Cl16Fe6 | 24.602 | 6 | −207.22316 |  | 0.1695 |
| VASP | r2scan+rvv10 (spin) | 500 | Cl8Fe3 | 24.602 | 12 | −103.73901 |  | 0.5914 |
| VASP | r2scan+rvv10 (spin) | 500 | Cl16Fe6 | 24.602 | 9 | −207.63659 |  | 0.0137 |
| VASP | r2scan+rvv10 (spin) | 500 | Cl8Fe3 | 24.602 | 13 | −103.79593 |  | 0.0199 |
| VASP | r2scan+rvv10 (spin) | 500 | Cl16Fe6 | 24.602 | 14 | −207.61611 |  | 0.0148 |
| VASP | r2scan+rvv10 (spin) | 500 | Cl8Fe3 | 24.602 | 17 | −103.79576 |  | 0.0203 |
| VASP | r2scan+rvv10 (spin) | 500 | Cl16Fe6 | 24.602 | 8 | −207.80457 |  | 0.1699 |
| VASP | r2scan+rvv10 (spin) | 600 | Cl16Fe6 | 24.618 | 7 | −208.24508 | −0.008 | 0.0165 |
| VASP | r2scan+rvv10 (spin) | 500 | Cl8Fe3 | 28.870 | 18 | −103.61205 |  | 0.1433 |
| VASP | r2scan+rvv10 (spin) | 500 | Cl8Fe3 | 28.870 | 18 | −103.48725 |  | 0.1618 |
| VASP | r2scan+rvv10 (spin) | 500 | Cl16Fe6 | 28.870 | 11 | −207.43055 |  | 0.1714 |
| VASP | r2scan+rvv10 (spin) | 500 | Cl8Fe3 | 28.870 | 18 | −103.61222 |  | 0.1434 |
| VASP | r2scan+rvv10 (spin) | 500 | Mn1Cl2 | 24.153 | 12 | −32.47800 |  | 0.0314 |
| VASP | r2scan+rvv10 (spin) | 600 | Mn1Cl2 | 22.518 | 12 | −32.50742 | 0.054 | 0.0186 |
| VASP | r2scan+rvv10 (spin) | 600 | Mn1Cl2 | 22.509 | 12 | −32.50736 | −0.005 | 0.0010 |
| VASP | r2scan+rvv10 (spin) | 500 | Mn2Cl4 | 22.509 | 13 | −64.99254 |  | 0.0132 |
| VASP | r2scan+rvv10 (spin) | 500 | Mn1Cl2 | 22.509 | 14 | −32.49393 |  | 0.0040 |
| VASP | r2scan+rvv10 (spin) | 500 | Mn1Cl2 | 22.509 | 12 | −32.49312 |  | 0.0046 |
| VASP | r2scan+rvv10 (spin) | 500 | Mn2Cl4 | 22.509 | 7 | −64.98935 |  | 0.0037 |
| VASP | r2scan+rvv10 (spin) | 500 | Mn2Cl4 | 22.509 | 16 | −64.99247 |  | 0.0136 |
| VASP | r2scan+rvv10 (spin) | 600 | Mn1Cl2 | 22.509 | 40 | −32.50826 | 0.140 | 0.0011 |
| VASP | r2scan+rvv10 (spin) | 500 | Mn3Fe1Cl8 | 24.786 | 7 | −127.36947 |  | 0.1252 |
| VASP | r2scan+rvv10 (spin) | 600 | Mn3Fe1Cl8 | 22.298 | 7 | −127.62072 | −0.016 | 0.0166 |
| VASP | r2scan+rvv10 (spin) | 600 | Mn3Fe1Cl8 | 22.153 | 9 | −127.62300 | −0.004 | 0.0135 |
| VASP | r2scan+rvv10 (spin) | 600 | Mn3Fe1Cl8 | 22.153 | 34 | −127.62317 | 0.200 | 0.0134 |
| VASP | r2scan+rvv10 (spin) | 500 | Mn3Fe1Cl8 | 22.153 | 14 | −127.53282 |  | 0.0276 |
| VASP | r2scan+rvv10 (spin) | 500 | Mn3Fe1Cl8 | 22.153 | 14 | −127.51781 |  | 0.0104 |
| VASP | r2scan+rvv10 (spin) | 500 | Mn3Fe1Cl8 | 22.153 | 14 | −127.51832 |  | 0.0252 |
| VASP | r2scan+rvv10 (spin) | 500 | Mn3Fe1Cl8 | 22.153 | 14 | −127.51746 |  | 0.1723 |
| VASP | r2scan+rvv10 (spin) | 600 | Mn3Fe1Cl8 | 22.138 | 7 | −127.64297 | −0.026 | 0.0069 |
| VASP | r2scan+rvv10 (spin) | 500 | Mn3Fe1Cl8 | 24.786 | 17 | −127.37648 |  | 0.0781 |
| VASP | r2scan+rvv10 (spin) | 500 | Mn3Fe1Cl8 | 24.786 | 17 | −127.37918 |  | 0.0970 |
| VASP | r2scan+rvv10 (spin) | 500 | Mn3Fe1Cl8 | 24.786 | 17 | −127.36903 |  | 0.1127 |
| VASP | r2scan+rvv10 (spin) | 500 | Mn3Fe1Cl8 | 24.786 | 17 | −127.38562 |  | 0.0725 |
| VASP | r2scan+rvv10 (spin) | 500 | Li1V1Cl4 | 23.899 | 13 | −53.60715 |  | 0.0354 |
| VASP | r2scan+rvv10 (spin) | 600 | Li1V1Cl4 | 20.845 | 13 | −53.72787 | 0.026 | 0.0083 |
| VASP | r2scan+rvv10 (spin) | 600 | Li1V1Cl4 | 20.790 | 15 | −53.72740 | 0.014 | 0.0027 |
| VASP | r2scan+rvv10 (spin) | 600 | Li1V1Cl4 | 20.790 | 60 | −53.72821 | 0.110 | 0.0024 |
| VASP | r2scan+rvv10 | 500 | Li1V1Cl4 | 20.790 | 23 | −52.26950 |  | 0.2567 |
| VASP | r2scan+rvv10 (spin) | 500 | Li1V1Cl4 | 20.790 | 23 | −53.69952 |  | 0.0036 |
| VASP | r2scan+rvv10 (spin) | 500 | Li2V2Cl8 | 20.790 | 22 | −107.41673 |  | 0.0695 |
| VASP | r2scan+rvv10 (spin) | 500 | Li1V1Cl4 | 20.790 | 29 | −53.69964 |  | 0.0040 |
| VASP | r2scan+rvv10 (spin) | 500 | Li2V2Cl8 | 20.790 | 15 | −107.39646 |  | 0.0058 |
| VASP | r2scan+rvv10 (spin) | 600 | Li2V2Cl8 | 20.790 | 51 | −107.47461 | 0.022 | 0.0650 |
| VASP | r2scan+rvv10 (spin) | 500 | Li1V1Cl4 | 23.899 | 36 | −53.60741 |  | 0.0362 |
| VASP | r2scan+rvv10 (spin) | 500 | Li2V2Cl8 | 23.899 | 31 | −107.22911 |  | 0.0745 |
| VASP | r2scan+rvv10 (spin) | 500 | Li1V1Cl4 | 23.899 | 39 | −53.60746 |  | 0.0363 |
| VASP | r2scan+rvv10 (spin) | 500 | Li4Fe4Cl16 | 27.481 | 5 | −202.54288 |  | 0.0697 |
| VASP | r2scan+rvv10 (spin) | 600 | Li4Fe4Cl16 | 22.545 | 5 | −203.85815 | 0.009 | 0.0217 |
| VASP | r2scan+rvv10 (spin) | 600 | Li4Fe4Cl16 | 22.432 | 5 | −203.86264 | 0.004 | 0.0044 |
| VASP | r2scan+rvv10 | 500 | Li4Fe4Cl16 | 22.432 | 5 | −191.13631 |  | 0.9474 |
| VASP | r2scan+rvv10 (spin) | 500 | Li4Fe4Cl16 | 22.432 | 5 | −203.54905 |  | 0.0172 |
| VASP | r2scan+rvv10 (spin) | 500 | Li4Fe4Cl16 | 22.432 | 5 | −203.57773 |  | 0.0173 |
| VASP | r2scan+rvv10 (spin) | 500 | Li4Fe4Cl16 | 22.432 | 5 | −203.60359 |  | 0.0170 |
| VASP | r2scan+rvv10 (spin) | 600 | Li4Fe4Cl16 | 22.471 | 5 | −203.91568 | −0.020 | 0.0146 |
| VASP | r2scan+rvv10 (spin) | 500 | Li4Fe4Cl16 | 27.481 | 10 | −202.54453 |  | 0.0695 |
| VASP | r2scan+rvv10 (spin) | 500 | Li4Fe4Cl16 | 27.481 | 10 | −202.56173 |  | 0.0683 |
| VASP | r2scan+rvv10 (spin) | 500 | Li4Fe4Cl16 | 27.481 | 10 | −202.55922 |  | 0.0689 |
| VASP | r2scan+rvv10 (spin) | 500 | Mn1V2Cl6 | 24.496 | 9 | −97.38248 |  | 0.0447 |
| VASP | r2scan+rvv10 (spin) | 600 | Mn1V2Cl6 | 21.951 | 6 | −97.54356 | −0.019 | 0.0101 |
| VASP | r2scan+rvv10 (spin) | 600 | Mn1V2Cl6 | 21.963 | 9 | −97.54523 | 0.000 | 0.0018 |
| VASP | r2scan+rvv10 (spin) | 500 | Mn1V2Cl6 | 21.963 | 9 | −97.54424 |  | 0.1642 |
| VASP | r2scan+rvv10 (spin) | 500 | Mn1V2Cl6 | 21.963 | 9 | −97.49068 |  | 0.0054 |
| VASP | r2scan+rvv10 (spin) | 500 | Mn2V4Cl12 | 21.963 | 10 | −195.13601 |  | 0.1153 |
| VASP | r2scan+rvv10 (spin) | 500 | Mn1V2Cl6 | 21.963 | 13 | −97.49172 |  | 0.0055 |
| VASP | r2scan+rvv10 (spin) | 500 | Mn1V2Cl6 | 21.963 | 9 | −97.55257 |  | 0.2112 |
| VASP | r2scan+rvv10 (spin) | 500 | Mn2V4Cl12 | 21.963 | 6 | −195.15596 |  | 0.1102 |
| VASP | r2scan+rvv10 (spin) | 500 | Mn1V2Cl6 | 21.963 | 11 | −97.49152 |  | 0.0054 |
| VASP | r2scan+rvv10 (spin) | 500 | Mn2V4Cl12 | 21.963 | 6 | −195.15551 |  | 0.1086 |
| VASP | r2scan+rvv10 (spin) | 500 | Mn1V2Cl6 | 21.963 | 9 | −97.49150 |  | 0.0054 |
| VASP | r2scan+rvv10 (spin) | 500 | Mn2V4Cl12 | 21.963 | 10 | −195.13677 |  | 0.1111 |
| VASP | r2scan+rvv10 (spin) | 600 | Mn2V4Cl12 | 21.662 | 6 | −195.31899 | −0.029 | 0.0241 |
| VASP | r2scan+rvv10 (spin) | 500 | Mn1V2Cl6 | 24.496 | 28 | −97.38282 |  | 0.0451 |
| VASP | r2scan+rvv10 (spin) | 500 | Mn1V2Cl6 | 24.496 | 28 | −97.42490 |  | 0.1285 |
| VASP | r2scan+rvv10 (spin) | 500 | Mn2V4Cl12 | 24.496 | 22 | −194.88080 |  | 0.0987 |
| VASP | r2scan+rvv10 (spin) | 500 | Mn1V2Cl6 | 24.496 | 29 | −97.38257 |  | 0.0430 |
| VASP | r2scan+rvv10 (spin) | 500 | Li2Cl6Mn2 | 20.529 | 5 | −92.95904 |  | 0.0451 |
| VASP | r2scan+rvv10 (spin) | 600 | Li2Cl6Mn2 | 20.076 | 4 | −93.01507 | −0.002 | 0.0128 |
| VASP | r2scan+rvv10 (spin) | 500 | Li2Cl6Mn2 | 20.076 | 5 | −92.97947 |  | 0.0100 |
| VASP | r2scan+rvv10 (spin) | 500 | Li2Cl6Mn2 | 20.076 | 5 | −92.97566 |  | 0.0093 |
| VASP | r2scan+rvv10 (spin) | 500 | Li4Cl12Mn4 | 20.076 | 4 | −185.95428 |  | 0.0081 |
| VASP | r2scan+rvv10 (spin) | 500 | Li2Cl6Mn2 | 20.076 | 8 | −92.97374 |  | 0.0096 |
| VASP | r2scan+rvv10 (spin) | 600 | Li2Cl6Mn2 | 20.076 | 19 | −93.02011 | 0.073 | 0.0133 |
| VASP | r2scan+rvv10 (spin) | 500 | Li6Mn1Cl8 | 18.225 | 3 | −116.68551 |  | 0.0498 |
| VASP | r2scan+rvv10 (spin) | 600 | Li6Mn1Cl8 | 17.757 | 3 | −116.75332 | 0.022 | 0.0058 |
| VASP | r2scan+rvv10 (spin) | 500 | Li12Mn2Cl16 | 17.757 | 4 | −233.41343 |  | 0.0079 |
| VASP | r2scan+rvv10 (spin) | 500 | Li6Mn1Cl8 | 17.757 | 3 | −116.70569 |  | 0.0069 |
| VASP | r2scan+rvv10 (spin) | 600 | Li6Mn1Cl8 | 17.757 | 8 | −116.75347 | 0.126 | 0.0058 |
